# More states and competing phases in DFT: CeV3SbF20

DFT here is VASP in r²SCAN+rVV10.

S108, as DFT relaxed it:
P1; a 4.806, b 7.854, c 8.982, α 107.3, β 98.0, γ 99.7
Ce 0.936 0.824 0.945
V 0.532 0.099 0.737
V 0.152 0.453 0.746
V 0.658 0.210 0.172
Sb 0.860 0.704 0.323
F 0.872 0.581 0.703
F 0.443 0.340 0.816
F 0.780 0.934 0.405
F 0.113 0.724 0.507
F 0.428 0.975 0.081
F 0.753 0.168 0.950
F 0.389 0.300 0.095
F 0.653 0.676 0.113
F 0.536 0.586 0.374
F 0.881 0.225 0.695
F 0.414 0.681 0.835
F 0.168 0.792 0.233
F 0.679 0.897 0.712
F 0.223 0.406 0.560
F 0.651 0.239 0.367
F 0.923 0.453 0.227
F 0.959 0.084 0.171
F 0.348 0.077 0.554
F 0.049 0.523 0.943
F 0.226 0.995 0.808
Ce has 9 F at 2.37–2.77 Å; V has 6 F at 1.69–2.05 Å; Sb has 6 F at 1.86–2.00 Å.

The relaxation of S108 on the coarser k-mesh, printed by the script:
step   energy/eV  volume/Å³  force/(eV/Å)  pressure/GPa  cycles
   1  -238.67347    327.146        0.5985         1.642       5
   2  -238.68539    320.641        0.6125         2.035      21
   3  -238.73376    313.875        0.3706         1.241      35
   4  -238.70667    310.173        0.5952        -0.946      38
   5  -238.73141    315.478        0.2286        -0.776      33
   6  -238.74759    314.146        0.2304        -0.324      18
   7  -238.72748    311.863        0.2957        -0.638      23
   8  -238.75807    311.685        0.1266         0.152      21
   9  -238.76031    313.599         0.113         0.192      20
  10  -238.76616    312.683        0.0917        -0.009      18
  11  -238.76419     312.01        0.1213         -0.12      17
  12  -238.76866    312.549        0.0276         0.031      17

VASP's OSZICAR for S108, on the final 5×3×3 k-mesh:
       N       E                     dE             d eps       ncg     rms          rms(c)
DAV:   1    -0.238769614949E+03   -0.23877E+03   -0.77727E-04 20535   0.165E-01    0.416E-02
DAV:   2    -0.238769616134E+03   -0.11844E-05   -0.78935E-05 16640   0.450E-02    0.141E-02
DAV:   3    -0.238769617642E+03   -0.15083E-05   -0.85258E-06 11470   0.265E-02    0.126E-02
DAV:   4    -0.238769618390E+03   -0.74825E-06   -0.33089E-06  9580   0.223E-02    0.849E-03
DAV:   5    -0.238769618711E+03   -0.32069E-06   -0.15686E-06  8440   0.164E-02
   1 F= -.23876962E+03 E0= -.23876924E+03  d E =-.749317E-03  mag=     4.0000

CeVSbF12, as DFT relaxed it:
P-1; a 5.070, b 9.367, c 9.386, α 101.5, β 92.6, γ 105.5
Ce 2i 0.658 0.292 0.306
V 2i 0.299 0.531 0.265
Sb 1a 0.000 0.000 0.000
Sb 1b 0.000 0.000 0.500
F 2i 0.061 0.540 0.823
F 2i 0.591 0.612 0.867
F 2i 0.617 0.314 0.809
F 2i 0.157 0.341 0.341
F 2i 0.618 0.543 0.377
F 2i 0.192 0.622 0.442
F 2i 0.275 0.073 0.166
F 2i 0.812 0.145 0.083
F 2i 0.786 0.862 0.094
F 2i 0.662 0.863 0.530
F 2i 0.202 0.930 0.637
F 2i 0.946 0.148 0.650
Ce has 10 F at 2.35–2.72 Å; V has 6 F at 1.69–2.01 Å; Sb has 6 F at 1.85–1.93 Å.

The relaxation of CeVSbF12 on the coarser k-mesh, printed by the script:
step   energy/eV  volume/Å³  force/(eV/Å)  pressure/GPa  cycles
   1  -307.27438    420.279        0.6091         1.761      54
   2   -307.2674    411.924        0.6326         2.285      21
   3  -307.33711    420.914        0.2393        -0.059      20
   4  -307.33953    418.394        0.1569        -0.325      24
   5  -307.35491    419.779        0.0785         0.021      23
   6  -307.35392    418.257        0.0589         0.059      22
   7  -307.35622    418.505        0.0333        -0.093      16

VASP's OSZICAR for CeVSbF12, on the final 5×3×3 k-mesh:
       N       E                     dE             d eps       ncg     rms          rms(c)
DAV:   1     0.577491038280E+04    0.57749E+04   -0.10635E+05 25984   0.100E+04
DAV:   2     0.175237332584E+04   -0.40225E+04   -0.36388E+04 27448   0.227E+03
DAV:   3     0.135123029177E+03   -0.16173E+04   -0.15014E+04 28936   0.796E+02
DAV:   4    -0.341513180692E+03   -0.47664E+03   -0.43317E+03 29440   0.431E+02
DAV:   5    -0.417705747821E+03   -0.76193E+02   -0.75003E+02 29304   0.237E+02
DAV:   6    -0.430880654927E+03   -0.13175E+02   -0.13024E+02 29432   0.107E+02    0.654E+01
DAV:   7    -0.314731241139E+03    0.11615E+03   -0.41647E+01 28400   0.134E+02    0.483E+01
DAV:   8    -0.308012670365E+03    0.67186E+01   -0.21128E+01 29440   0.516E+01    0.340E+01
DAV:   9    -0.307417228415E+03    0.59544E+00   -0.35575E+01 28728   0.833E+01    0.245E+01
DAV:  10    -0.307863097540E+03   -0.44587E+00   -0.71129E+00 28888   0.256E+01    0.293E+01
DAV:  11    -0.307315800737E+03    0.54730E+00   -0.12057E+00 29432   0.173E+01    0.380E+01
DAV:  12    -0.307289882746E+03    0.25918E-01   -0.23113E+00 27776   0.189E+01    0.119E+01
DAV:  13    -0.307402362627E+03   -0.11248E+00   -0.62655E-01 29352   0.854E+00    0.555E+00
DAV:  14    -0.307416083291E+03   -0.13721E-01   -0.12532E-01 28136   0.317E+00    0.463E+00
DAV:  15    -0.307419282259E+03   -0.31990E-02   -0.38545E-02 29248   0.147E+00    0.456E+00
DAV:  16    -0.307415981658E+03    0.33006E-02   -0.11450E-02 28272   0.996E-01    0.419E+00
DAV:  17    -0.307323243670E+03    0.92738E-01   -0.24431E-01 26432   0.430E+00    0.651E+00
DAV:  18    -0.307315058198E+03    0.81855E-02   -0.13381E-01 28312   0.281E+00    0.396E+00
DAV:  19    -0.307326242238E+03   -0.11184E-01   -0.23324E-02 27384   0.137E+00    0.216E+00
DAV:  20    -0.307331475427E+03   -0.52332E-02   -0.65115E-03 29224   0.664E-01    0.163E+00
DAV:  21    -0.307349424215E+03   -0.17949E-01   -0.23199E-02 27144   0.122E+00    0.930E-01
DAV:  22    -0.307352226558E+03   -0.28023E-02   -0.57880E-03 27216   0.465E-01    0.800E-01
DAV:  23    -0.307353259687E+03   -0.10331E-02   -0.28151E-03 28096   0.298E-01    0.544E-01
DAV:  24    -0.307353685379E+03   -0.42569E-03   -0.16378E-03 28032   0.283E-01    0.377E-01
DAV:  25    -0.307353188758E+03    0.49662E-03   -0.30567E-03 27352   0.387E-01    0.159E-01
DAV:  26    -0.307353346182E+03   -0.15742E-03   -0.98190E-04 28128   0.292E-01    0.152E-01
DAV:  27    -0.307353567085E+03   -0.22090E-03   -0.27511E-04 24328   0.177E-01    0.111E-01
DAV:  28    -0.307353620518E+03   -0.53433E-04   -0.25878E-04 18896   0.119E-01    0.968E-02
DAV:  29    -0.307353725832E+03   -0.10531E-03   -0.15157E-04 21688   0.905E-02    0.104E-01
DAV:  30    -0.307353846605E+03   -0.12077E-03   -0.12527E-04 15936   0.976E-02    0.676E-02
DAV:  31    -0.307353922301E+03   -0.75696E-04   -0.52299E-05 15224   0.755E-02    0.579E-02
DAV:  32    -0.307353956019E+03   -0.33718E-04   -0.32022E-05 13680   0.639E-02    0.646E-02
DAV:  33    -0.307353999798E+03   -0.43779E-04   -0.94026E-06 11248   0.523E-02    0.620E-02
DAV:  34    -0.307354100627E+03   -0.10083E-03   -0.36519E-05 13600   0.573E-02    0.516E-02
DAV:  35    -0.307354328945E+03   -0.22832E-03   -0.12401E-04 14472   0.100E-01    0.494E-02
DAV:  36    -0.307354500935E+03   -0.17199E-03   -0.15345E-04 20104   0.894E-02    0.494E-02
DAV:  37    -0.307354557730E+03   -0.56794E-04   -0.68963E-05 14128   0.579E-02    0.501E-02
DAV:  38    -0.307354649617E+03   -0.91888E-04   -0.35048E-05 13592   0.605E-02    0.407E-02
DAV:  39    -0.307354900721E+03   -0.25110E-03   -0.27125E-04 16808   0.104E-01    0.387E-02
DAV:  40    -0.307355159893E+03   -0.25917E-03   -0.50605E-04 20128   0.154E-01    0.365E-02
DAV:  41    -0.307355335972E+03   -0.17608E-03   -0.40010E-04 20528   0.113E-01    0.303E-02
DAV:  42    -0.307355430991E+03   -0.95019E-04   -0.19306E-04 16032   0.712E-02    0.269E-02
DAV:  43    -0.307355481850E+03   -0.50860E-04   -0.41116E-05 14640   0.607E-02    0.254E-02
DAV:  44    -0.307355537659E+03   -0.55808E-04   -0.43803E-05 14448   0.626E-02    0.250E-02
DAV:  45    -0.307355568386E+03   -0.30727E-04   -0.34946E-05 14408   0.582E-02    0.286E-02
DAV:  46    -0.307355591660E+03   -0.23274E-04   -0.28649E-05 13152   0.543E-02    0.275E-02
DAV:  47    -0.307355649633E+03   -0.57973E-04   -0.17501E-04 15280   0.993E-02    0.239E-02
DAV:  48    -0.307355695451E+03   -0.45818E-04   -0.11751E-04 18248   0.836E-02    0.208E-02
DAV:  49    -0.307355717734E+03   -0.22284E-04   -0.76274E-05 13952   0.710E-02    0.192E-02
DAV:  50    -0.307355733974E+03   -0.16240E-04   -0.64377E-05 13768   0.576E-02    0.169E-02
DAV:  51    -0.307355736852E+03   -0.28774E-05   -0.10420E-05 11256   0.482E-02
   1 F= -.30735574E+03 E0= -.30735574E+03  d E =-.118033E-08  mag=     4.0000

CeVF7, as DFT relaxed it:
P21; a 5.874, b 5.495, c 8.143, α 90.0, β 100.5, γ 90.0
Ce 2a 0.330 0.777 0.809
V 2a 0.196 0.768 0.280
F 2a 0.578 0.619 0.026
F 2a 0.468 0.950 0.285
F 2a 0.629 0.975 0.717
F 2a 0.138 0.755 0.050
F 2a 0.069 0.080 0.715
F 2a 0.005 0.050 0.265
F 2a 0.248 0.775 0.507
Ce has 8 F at 2.24–2.44 Å; V has 6 F at 1.82–1.90 Å.

The relaxation of CeVF7 on the coarser k-mesh, printed by the script:
step   energy/eV  volume/Å³  force/(eV/Å)  pressure/GPa  cycles
   1  -198.86352    253.695        1.0593         2.643     165
   2  -198.86333    258.798        1.0548         0.664      62
   3  -199.26024    256.183        0.7246         0.321       6
   4  -199.41193     256.17        0.1759         1.021      69
   5  -199.41013     256.17        0.1863         1.054       5
   6  -199.37822    261.323        0.5156         1.078      31
   7  -199.41878    260.913        0.1981        -0.518      37
   8  -199.44257    259.766        0.0735        -0.061      38
   9  -199.44552    258.225        0.0343          0.18      19
  10  -199.44615     258.42        0.0074          0.09      18

VASP's OSZICAR for CeVF7, on the final 6×6×4 k-mesh:
       N       E                     dE             d eps       ncg     rms          rms(c)
DAV:   1    -0.199476994899E+03   -0.19948E+03   -0.92204E-04 39300   0.136E-01    0.264E-01
DAV:   2    -0.199476944017E+03    0.50882E-04   -0.17705E-03 27050   0.106E-01    0.200E-01
DAV:   3    -0.199476895673E+03    0.48344E-04   -0.35645E-04 24390   0.645E-02    0.211E-02
DAV:   4    -0.199476914203E+03   -0.18531E-04   -0.14046E-05 17590   0.308E-02    0.293E-02
DAV:   5    -0.199476914525E+03   -0.32146E-06   -0.43513E-06 14620   0.309E-02
   1 F= -.19947691E+03 E0= -.19944571E+03  d E =-.624072E-01  mag=     4.0000

VSb2F12, as DFT relaxed it:
P-1; a 4.944, b 5.424, c 8.521, α 74.5, β 89.9, γ 63.1
V 1h 0.500 0.500 0.500
Sb 2i 0.758 0.015 0.231
F 2i 0.950 0.247 0.214
F 2i 0.038 0.759 0.130
F 2i 0.507 0.769 0.631
F 2i 0.969 0.238 0.561
F 2i 0.437 0.232 0.704
F 2i 0.538 0.757 0.952
V has 6 F at 2.07 Å; Sb has 6 F at 1.85–1.97 Å.

The relaxation of VSb2F12 on the coarser k-mesh, printed by the script:
step   energy/eV  volume/Å³  force/(eV/Å)  pressure/GPa  cycles
   1   -139.2642    207.419        0.2288        -0.333      22
   2  -139.29465    203.295        0.2195        -0.094      13
   3  -139.35255    195.694        0.1494         0.399      13
   4  -139.35709    192.411        0.0687         0.135      13
   5  -139.35925     194.67        0.0755        -0.177      16
   6  -139.36226    195.272        0.0381         0.084      13
   7  -139.36326    194.302        0.0074         0.125      13
   8  -139.36344    194.961        0.0083        -0.305      11
   9  -139.36338    194.435        0.0042         0.075      12

VASP's OSZICAR for VSb2F12, on the final 5×5×3 k-mesh:
       N       E                     dE             d eps       ncg     rms          rms(c)
DAV:   1     0.261544803101E+04    0.26154E+04   -0.56756E+04 23936   0.132E+04
DAV:   2     0.743064541976E+03   -0.18724E+04   -0.16745E+04 24524   0.293E+03
DAV:   3    -0.294299192510E+02   -0.77249E+03   -0.73410E+03 25332   0.803E+02
DAV:   4    -0.181230951365E+03   -0.15180E+03   -0.14794E+03 25144   0.355E+02
DAV:   5    -0.197631267057E+03   -0.16400E+02   -0.16153E+02 25472   0.109E+02
DAV:   6    -0.199246126267E+03   -0.16149E+01   -0.15853E+01 23616   0.345E+01    0.459E+01
DAV:   7    -0.138900892317E+03    0.60345E+02   -0.10240E+01 24280   0.139E+02    0.345E+01
DAV:   8    -0.139304808676E+03   -0.40392E+00   -0.59151E+00 25536   0.817E+01    0.271E+01
DAV:   9    -0.138720864471E+03    0.58394E+00   -0.67789E+00 24008   0.118E+02    0.137E+01
DAV:  10    -0.139419741839E+03   -0.69888E+00   -0.31757E+00 25536   0.214E+01    0.870E+00
DAV:  11    -0.139487386314E+03   -0.67644E-01   -0.21421E-01 25528   0.548E+00    0.490E+00
DAV:  12    -0.139358698846E+03    0.12869E+00   -0.29081E-01 23168   0.187E+01    0.379E+00
DAV:  13    -0.139369472443E+03   -0.10774E-01   -0.13379E-01 25264   0.345E+00    0.230E+00
DAV:  14    -0.139366507474E+03    0.29650E-02   -0.12663E-02 24344   0.178E+00    0.212E+00
DAV:  15    -0.139365400176E+03    0.11073E-02   -0.90724E-03 24656   0.204E+00    0.116E+00
DAV:  16    -0.139363997375E+03    0.14028E-02   -0.37743E-03 24152   0.185E+00    0.370E-01
DAV:  17    -0.139364058881E+03   -0.61506E-04   -0.11630E-03 25456   0.288E-01    0.323E-01
DAV:  18    -0.139363918758E+03    0.14012E-03   -0.31367E-04 20972   0.246E-01    0.202E-01
DAV:  19    -0.139363899788E+03    0.18970E-04   -0.19830E-04 24072   0.142E-01    0.108E-01
DAV:  20    -0.139363906925E+03   -0.71375E-05   -0.20441E-05 13232   0.851E-02    0.392E-02
DAV:  21    -0.139363907315E+03   -0.38978E-06   -0.33872E-05 16856   0.110E-01
   1 F= -.13936391E+03 E0= -.13936391E+03  d E =-.285354E-20  mag=     3.0002

VF5, as DFT relaxed it:
Pnma; a 7.321, b 5.376, c 15.720, α 90.0, β 90.0, γ 90.0
V 4c 0.455 0.750 0.859
V 4c 0.102 0.250 0.879
F 8d 0.397 0.014 0.121
F 4c 0.243 0.750 0.462
F 4c 0.484 0.750 0.277
F 8d 0.531 0.986 0.416
F 8d 0.232 0.999 0.331
F 4c 0.153 0.250 0.457
F 4c 0.022 0.250 0.249
V has 6 F at 1.70–1.97 Å.

The relaxation of VF5 on the coarser k-mesh, printed by the script:
step   energy/eV  volume/Å³  force/(eV/Å)  pressure/GPa  cycles
   1  -380.31568    642.872        0.4765        -2.719      10
   2  -380.34874    630.096        0.4638        -2.436      13
   3  -380.42624    620.045        0.2453        -1.038      13
   4  -380.44037     626.08        0.1197         0.293      13
   5  -380.45122    623.203        0.0155        -0.099      13
   6  -380.45356    620.453        0.0087        -0.143      13
   7  -380.43798    609.484        0.0453         0.196      13
   8  -380.45321    618.686        0.0073         0.055      25

VASP's OSZICAR for VF5, on the final 4×3×2 k-mesh:
       N       E                     dE             d eps       ncg     rms          rms(c)
DAV:   1    -0.382923199610E+03   -0.38292E+03   -0.13724E+01 11096   0.307E+01    0.123E+01
DAV:   2    -0.382929482075E+03   -0.62825E-02   -0.90226E+00 11208   0.495E+01    0.138E+01
DAV:   3    -0.380459400391E+03    0.24701E+01   -0.19572E+00 10380   0.315E+01    0.183E+00
DAV:   4    -0.380449711489E+03    0.96889E-02   -0.27491E-01 11264   0.465E+00    0.695E-01
DAV:   5    -0.380452496355E+03   -0.27849E-02   -0.22549E-02 11010   0.175E+00    0.475E-01
DAV:   6    -0.380452370859E+03    0.12550E-03   -0.54067E-03  9712   0.131E+00    0.261E-01
DAV:   7    -0.380452011308E+03    0.35955E-03   -0.17327E-03 10176   0.638E-01    0.762E-02
DAV:   8    -0.380452021972E+03   -0.10665E-04   -0.31770E-04  9384   0.180E-01    0.312E-02
DAV:   9    -0.380452019430E+03    0.25422E-05   -0.22906E-05  4328   0.640E-02
   1 F= -.38045202E+03 E0= -.38045202E+03  d E =-.110926E-73
